# Phonons of Ag in DFT: NaInAgHgO2

Calculated with VASP (r²SCAN+rVV10) and phonopy.

## The displacements

| Run | Atom | Displacement (Å) | Energy above the undisplaced cell (meV) | Restoring force over displacement (eV/Å²) | Electronic steps |
| --- | --- | --- | --- | --- | --- |
| 1 | Ag 1 | 0.0000 0.0141 0.0141 | 1.07 | 5.448 | 11 |
| 2 | Ag 1 | 0.0000 −0.0141 −0.0141 | 1.09 | 5.429 | 11 |

## The run that the report quotes

```
DAV:   5    -0.506518916863E+03    0.71788E-04   -0.92068E-04 15246   0.252E-01    0.504E-02
DAV:   6    -0.506518995704E+03   -0.78842E-04   -0.14455E-04 16720   0.673E-02    0.209E-02
DAV:   7    -0.506518994634E+03    0.10703E-05   -0.10613E-05 13422   0.207E-02    0.638E-03
DAV:   8    -0.506518987796E+03    0.68378E-05   -0.18038E-06  6352   0.123E-02    0.143E-03
DAV:   9    -0.506518985605E+03    0.21910E-05   -0.56695E-07  5682   0.570E-03    0.867E-04
DAV:  10    -0.506518986661E+03   -0.10559E-05   -0.45412E-07  5682   0.460E-03    0.606E-04
DAV:  11    -0.506518987460E+03   -0.79905E-06   -0.24697E-07  5642   0.403E-03
   1 F= -.50651899E+03 E0= -.50649534E+03  d E =-.472980E-01
```

```
  FREE ENERGIE OF THE ION-ELECTRON SYSTEM (eV)
  ---------------------------------------------------
  free  energy   TOTEN  =      -506.51898746 eV

  energy  without entropy=     -506.47168945  energy(sigma->0) =     -506.49533845
 POSITION                                       TOTAL-FORCE (eV/Angst)
 -----------------------------------------------------------------------------------
      2.03822      2.05236      2.05236         0.000000     -0.077048     -0.077048
      2.03822      4.07644      4.07644         0.000000      0.022464      0.022464
      2.03822      6.11466      6.11466         0.000000      0.020623      0.020623
      4.07644      2.03822      4.07644         0.011998     -0.001793      0.010009
      4.07644      4.07644      6.11466         0.000265      0.000328      0.000814
      4.07644      6.11466      8.15288        -0.011431      0.009611     -0.001098
      6.11466      2.03822      6.11466         0.011431     -0.001098      0.009611
      6.11466      4.07644      8.15288        -0.011998      0.010009     -0.001793
      6.11466      6.11466     10.19110        -0.000265      0.000814      0.000328
      4.07644      4.07644      2.03822         0.011998      0.010009     -0.001793
      4.07644      6.11466      4.07644         0.000265      0.000814      0.000328
      4.07644      8.15288      6.11466        -0.011431     -0.001098      0.009611
      6.11466      4.07644      4.07644         0.000639      0.000602      0.000602
      6.11466      6.11466      6.11466         0.000481      0.000504      0.000504
      6.11466      8.15288      8.15288         0.000282     -0.000567     -0.000567
      8.15288      4.07644      6.11466         0.000000     -0.001620     -0.002280
      8.15288      6.11466      8.15288         0.000000      0.001363     -0.001057
      8.15288      8.15288     10.19110         0.000000      0.000024      0.000711
      6.11466      6.11466      2.03822         0.011431      0.009611     -0.001098
      6.11466      8.15288      4.07644        -0.011998     -0.001793      0.010009
      6.11466     10.19110      6.11466        -0.000265      0.000328      0.000814
      8.15288      6.11466      4.07644         0.000000     -0.002280     -0.001620
      8.15288      8.15288      6.11466         0.000000     -0.001057      0.001363
      8.15288     10.19110      8.15288         0.000000      0.000711      0.000024
     10.19110      6.11466      6.11466        -0.000481      0.000504      0.000504
     10.19110      8.15288      8.15288        -0.000282     -0.000567     -0.000567
     10.19110     10.19110     10.19110        -0.000639      0.000602      0.000602
 -----------------------------------------------------------------------------------
    total drift:                                0.000079     -0.000452     -0.000452
```

## Frequencies at the wave vectors that the supercell holds, in THz

(−0.333, 0.000, 0.000): 1.95 1.95 4.61

(0.333, −0.333, −0.333): 2.80 4.25 4.37

(0.000, −0.333, −0.333): 2.96 2.96 4.56

Further known sources of error: the mesh of k-points or wave vectors.
